# Optical properties: Sn2B2OF8, polymorph S1

The nominal charges in Sn2B2OF8 are Sn +2, B +3, O -2 and F -1.

Optical properties of Sn2B2OF8 in polymorph S1
Structure: S1 (P1), 13 atoms
Method: independent electrons in r²SCAN+rVV10, shifted by 0.73 eV to HSE06's gap
Left out: excitons, local fields (not in the ±; a field response has them), transitions that need a phonon, spin–orbit coupling in the spectrum, bands over 30 eV up


VASP, static dielectric tensor before the shift
     E(ev)        X           Y           Z          XY          YZ          ZX
    0.000000    2.761601    2.890678    2.824340   -0.030555    0.082308   -0.026366

VASP, HSE06's levels at the band edges (eV)
 k-point    15 :       0.0000    0.5000   -0.5000
  band No.  band energies     occupation
     47      -0.8787      2.00000
     48       0.5087      2.00000
     49       6.0369      0.00000
     50       6.7856      0.00000
 k-point     2 :       0.3333    0.0000    0.0000
  band No.  band energies     occupation
     47      -0.6600      2.00000
     48       0.3306      2.00000
     49       5.9394      0.00000
     50       6.6487      0.00000

Direct transitions in r²SCAN+rVV10, with oscillator strengths f along x, y, z
lowest: 4.821 eV at (0, 0.5, -0.5), (F p 41%, Sn s 38% and Sn p 11%) → (Sn p 60% and F p 16%), f = 0.0408, 0.8357, 1.2395

First and highest prominent peaks of the mean ε₂ below 16 eV
5.78 eV: 3.22, Sn s → Sn p 27% and F p → Sn p 25%
6.94 eV: 3.11, F p → Sn p 28% and Sn s → Sn p 24%
7.60 eV: 3.33, F p → Sn p 31% and Sn s → Sn p 24%

Colour of daylight after 10 µm (CIELAB)
after the shift: L* 100, a* 0, b* 0
with no shift: L* 100, a* 0, b* 0

Values (± is the change between k-meshes, and at least the last digit)
Gap in r²SCAN+rVV10 (eV): 4.70
Gap in HSE06 (eV): 5.43 ± 0.01
Least direct gap after the shift (eV): 5.55 ± 0.01
Gap in HSE06 with r²SCAN's spin–orbit change (eV): 5.38 ± 0.01
Mean electronic permittivity after the shift: 2.69 ± 0.01
Most that the missing bands could add to it, by the sum rule: 0.45
Mean permittivity with no shift: 2.83
Mean index at 589 nm: 1.670 ± 0.001
Birefringence at 589 nm without local fields: 0.063 ± 0.001
Abbe number: 30 ± 1
Energy at which absorption first reaches 1 per µm (eV): 5.57 ± 0.01
Absorption 0.5 eV above the least direct gap (1/µm): 31.5 ± 0.5
Exciton's radius in the hydrogen model (Å): 2.0 (under the model's least radius, 8; binding: no value)



Wall time and hardware
Rough PBE steps, only to start the orbitals (for the spectrum), in VASP at 600 eV, 13 atoms of S1 (P1), 52 k-points, 61 bands: 50 s on 16 CPU cores (AMD EPYC)
r²SCAN+rVV10, self-consistent (for the spectrum), in VASP at 600 eV, 13 atoms of S1 (P1), 52 k-points, 61 bands: 158 s on 16 CPU cores (AMD EPYC)
r²SCAN+rVV10, dielectric function at the held density (for the spectrum), in VASP at 600 eV, 13 atoms of S1 (P1), 42 k-points, 112 bands: 139 s on 16 CPU cores (AMD EPYC)
r²SCAN+rVV10, dielectric function at the held density (for the spectrum), in VASP at 600 eV, 13 atoms of S1 (P1), 88 k-points, 112 bands: 330 s on 16 CPU cores (AMD EPYC)
r²SCAN+rVV10, dipoles at single k-points at the held density (for the spectrum), in VASP at 600 eV, 13 atoms of S1 (P1), 4 k-points, 80 bands: 24 s on 16 CPU cores (AMD EPYC)
Rough PBE steps, only to start the orbitals (for HSE06's gap), in VASP at 500 eV, 13 atoms of S1 (P1), 14 k-points, 60 bands: 10 s on 16 CPU cores (Intel(R) Xeon(R) Processor)
r²SCAN, self-consistent (for HSE06's gap), in VASP at 500 eV, 13 atoms of S1 (P1), 14 k-points, 60 bands: 23 s on 16 CPU cores (Intel(R) Xeon(R) Processor)
r²SCAN, continued with the band edges' points (for HSE06's gap), in VASP at 500 eV, 13 atoms of S1 (P1), 15 k-points, 60 bands: 33 s on 16 CPU cores (Intel(R) Xeon(R) Processor)
HSE06, self-consistent from converged r²SCAN orbitals (for HSE06's gap), in VASP at 500 eV, 13 atoms of S1 (P1), 15 k-points, 56 bands: 668 s on 16 CPU cores (Intel(R) Xeon(R) Processor)
Rough PBE steps, only to start the orbitals (for the error bar of HSE06's gap), in VASP at 500 eV, 13 atoms of S1 (P1), 8 k-points, 64 bands: 18 s on 16 CPU cores (Intel(R) Xeon(R) Processor @ 2.80GHz)
r²SCAN, self-consistent (for the error bar of HSE06's gap), in VASP at 500 eV, 13 atoms of S1 (P1), 8 k-points, 64 bands: 29 s on 16 CPU cores (Intel(R) Xeon(R) Processor @ 2.80GHz)
r²SCAN, continued with the band edges' points (for the error bar of HSE06's gap), in VASP at 500 eV, 13 atoms of S1 (P1), 8 k-points, 60 bands: 33 s on 16 CPU cores (Intel(R) Xeon(R) Processor @ 2.80GHz)
HSE06, self-consistent from converged r²SCAN orbitals (for the error bar of HSE06's gap), in VASP at 500 eV, 13 atoms of S1 (P1), 8 k-points, 56 bands: 211 s on 16 CPU cores (Intel(R) Xeon(R) Processor @ 2.80GHz)
Rough PBE steps, only to start the orbitals (for the spin–orbit change), in VASP at 500 eV, 13 atoms of S1 (P1), 8 k-points, 64 bands: 26 s on 16 CPU cores (AMD EPYC)
r²SCAN, self-consistent (for the spin–orbit change), in VASP at 500 eV, 13 atoms of S1 (P1), 8 k-points, 64 bands: 23 s on 16 CPU cores (AMD EPYC)
r²SCAN, continued with the band edges' points (for the spin–orbit change), in VASP at 500 eV, 13 atoms of S1 (P1), 8 k-points, 60 bands: 22 s on 16 CPU cores (AMD EPYC)
Rough PBE steps, only to start the orbitals of spinors (for the spin–orbit change), in VASP at 500 eV, 13 atoms of S1 (P1), 12 k-points, 120 bands: 42 s on 16 CPU cores (AMD EPYC)
r²SCAN with spin–orbit coupling, self-consistent (for the spin–orbit change), in VASP at 500 eV, 13 atoms of S1 (P1), 12 k-points, 120 bands: 139 s on 16 CPU cores (AMD EPYC)
r²SCAN with spin–orbit coupling, continued with the band edges' points (for the spin–orbit change), in VASP at 500 eV, 13 atoms of S1 (P1), 12 k-points, 120 bands: 106 s on 16 CPU cores (AMD EPYC)

Further known sources of error: the limited number of empty bands.
